# Phonons of Ag2B2OF6 in DFT: Ag4B2OF8

Calculated with VASP (r²SCAN+rVV10) and phonopy.

## The displacements

| Run | Atom | Displacement (Å) | Energy above the undisplaced cell (meV) | Restoring force over displacement (eV/Å²) | Electronic steps |
| --- | --- | --- | --- | --- | --- |
| 1 | B 1 | 0.0011 −0.0148 0.0134 | 7.12 | 35.693 | 9 |
| 2 | B 1 | 0.0156 0.0021 −0.0123 | 6.42 | 31.176 | 9 |
| 3 | B 1 | 0.0145 0.0087 0.0106 | 6.54 | 32.874 | 9 |
| 4 | B 9 | 0.0011 −0.0148 0.0134 | 6.29 | 31.371 | 9 |
| 5 | B 9 | 0.0156 0.0021 −0.0123 | 6.18 | 31.092 | 9 |
| 6 | B 9 | 0.0145 0.0087 0.0106 | 7.53 | 37.293 | 9 |
| 7 | O 17 | 0.0011 −0.0148 0.0134 | 6.10 | 30.692 | 9 |
| 8 | O 17 | 0.0156 0.0021 −0.0123 | 4.78 | 23.379 | 9 |
| 9 | O 17 | 0.0145 0.0087 0.0106 | 8.28 | 41.621 | 9 |
| 10 | F 25 | 0.0011 −0.0148 0.0134 | 1.36 | 6.211 | 9 |
| 11 | F 25 | 0.0156 0.0021 −0.0123 | 1.15 | 5.755 | 9 |
| 12 | F 25 | 0.0145 0.0087 0.0106 | 4.65 | 22.737 | 9 |
| 13 | F 29 | 0.0011 −0.0148 0.0134 | 3.86 | 20.079 | 9 |
| 14 | F 29 | 0.0156 0.0021 −0.0123 | 1.33 | 6.522 | 9 |
| 15 | F 29 | 0.0145 0.0087 0.0106 | 2.28 | 11.401 | 9 |
| 16 | F 33 | 0.0011 −0.0148 0.0134 | 4.18 | 20.973 | 9 |
| 17 | F 33 | 0.0156 0.0021 −0.0123 | 3.94 | 19.876 | 9 |
| 18 | F 33 | 0.0145 0.0087 0.0106 | 1.15 | 6.037 | 9 |
| 19 | F 37 | 0.0011 −0.0148 0.0134 | 1.24 | 6.429 | 9 |
| 20 | F 37 | 0.0156 0.0021 −0.0123 | 3.52 | 16.793 | 9 |
| 21 | F 37 | 0.0145 0.0087 0.0106 | 1.50 | 6.486 | 9 |
| 22 | F 45 | 0.0011 −0.0148 0.0134 | 1.36 | 6.567 | 9 |
| 23 | F 45 | 0.0156 0.0021 −0.0123 | 3.86 | 21.066 | 9 |
| 24 | F 45 | 0.0145 0.0087 0.0106 | 1.31 | 6.453 | 9 |
| 25 | F 49 | 0.0011 −0.0148 0.0134 | 2.88 | 14.956 | 9 |
| 26 | F 49 | 0.0156 0.0021 −0.0123 | 1.32 | 6.974 | 9 |
| 27 | F 49 | 0.0145 0.0087 0.0106 | 2.62 | 13.572 | 9 |
| 28 | Ag 73 | 0.0011 −0.0148 0.0134 | 0.61 | 3.629 | 9 |
| 29 | Ag 73 | 0.0156 0.0021 −0.0123 | 0.82 | 3.745 | 9 |
| 30 | Ag 73 | 0.0145 0.0087 0.0106 | 0.69 | 3.367 | 9 |
| 31 | Ag 81 | 0.0011 −0.0148 0.0134 | 0.71 | 3.273 | 9 |
| 32 | Ag 81 | 0.0156 0.0021 −0.0123 | 0.52 | 2.820 | 9 |
| 33 | Ag 81 | 0.0145 0.0087 0.0106 | 0.73 | 4.196 | 9 |
| 34 | B 1 | −0.0011 0.0148 −0.0134 | 7.18 | 35.866 | 9 |
| 35 | B 1 | −0.0156 −0.0021 0.0123 | 6.31 | 32.533 | 9 |
| 36 | B 1 | −0.0145 −0.0087 −0.0106 | 7.01 | 34.932 | 9 |
| 37 | B 9 | −0.0011 0.0148 −0.0134 | 6.52 | 32.723 | 9 |
| 38 | B 9 | −0.0156 −0.0021 0.0123 | 6.16 | 30.633 | 9 |
| 39 | B 9 | −0.0145 −0.0087 −0.0106 | 7.81 | 39.454 | 9 |
| 40 | O 17 | −0.0011 0.0148 −0.0134 | 5.82 | 28.963 | 9 |
| 41 | O 17 | −0.0156 −0.0021 0.0123 | 4.76 | 24.377 | 9 |
| 42 | O 17 | −0.0145 −0.0087 −0.0106 | 7.81 | 38.945 | 9 |
| 43 | F 25 | −0.0011 0.0148 −0.0134 | 1.11 | 6.118 | 9 |
| 44 | F 25 | −0.0156 −0.0021 0.0123 | 1.14 | 5.707 | 9 |
| 45 | F 25 | −0.0145 −0.0087 −0.0106 | 4.95 | 25.311 | 9 |
| 46 | F 29 | −0.0011 0.0148 −0.0134 | 3.84 | 18.432 | 9 |
| 47 | F 29 | −0.0156 −0.0021 0.0123 | 1.28 | 6.577 | 9 |
| 48 | F 29 | −0.0145 −0.0087 −0.0106 | 2.27 | 11.292 | 9 |
| 49 | F 33 | −0.0011 0.0148 −0.0134 | 4.66 | 23.204 | 9 |
| 50 | F 33 | −0.0156 −0.0021 0.0123 | 3.71 | 18.428 | 9 |
| 51 | F 33 | −0.0145 −0.0087 −0.0106 | 1.29 | 6.125 | 9 |
| 52 | F 37 | −0.0011 0.0148 −0.0134 | 1.37 | 6.595 | 9 |
| 53 | F 37 | −0.0156 −0.0021 0.0123 | 3.00 | 15.798 | 9 |
| 54 | F 37 | −0.0145 −0.0087 −0.0106 | 1.13 | 6.678 | 9 |
| 55 | F 45 | −0.0011 0.0148 −0.0134 | 1.27 | 6.596 | 9 |
| 56 | F 45 | −0.0156 −0.0021 0.0123 | 4.11 | 18.839 | 9 |
| 57 | F 45 | −0.0145 −0.0087 −0.0106 | 1.30 | 6.538 | 9 |
| 58 | F 49 | −0.0011 0.0148 −0.0134 | 3.26 | 15.732 | 9 |
| 59 | F 49 | −0.0156 −0.0021 0.0123 | 1.45 | 6.916 | 9 |
| 60 | F 49 | −0.0145 −0.0087 −0.0106 | 2.99 | 14.532 | 9 |
| 61 | Ag 73 | −0.0011 0.0148 −0.0134 | 0.84 | 3.535 | 9 |
| 62 | Ag 73 | −0.0156 −0.0021 0.0123 | 0.70 | 3.852 | 9 |
| 63 | Ag 73 | −0.0145 −0.0087 −0.0106 | 0.66 | 3.449 | 9 |
| 64 | Ag 81 | −0.0011 0.0148 −0.0134 | 0.58 | 3.153 | 9 |
| 65 | Ag 81 | −0.0156 −0.0021 0.0123 | 0.63 | 2.896 | 9 |
| 66 | Ag 81 | −0.0145 −0.0087 −0.0106 | 0.96 | 4.194 | 9 |

## The run that the report quotes

```
DAV:   3    -0.806784074953E+03    0.82007E-02   -0.36593E-01  1328   0.191E+00    0.969E-01
DAV:   4    -0.806779367112E+03    0.47078E-02   -0.59048E-02  1288   0.107E+00    0.422E-01
DAV:   5    -0.806778353316E+03    0.10138E-02   -0.55892E-03  1392   0.267E-01    0.885E-02
DAV:   6    -0.806778407455E+03   -0.54139E-04   -0.11174E-03  1480   0.140E-01    0.515E-02
DAV:   7    -0.806778440021E+03   -0.32565E-04   -0.91093E-05  1288   0.397E-02    0.255E-02
DAV:   8    -0.806778441361E+03   -0.13400E-05   -0.53778E-05  1136   0.376E-02    0.449E-03
DAV:   9    -0.806778443168E+03   -0.18074E-05   -0.28643E-06   600   0.985E-03
   1 F= -.80677844E+03 E0= -.80677844E+03  d E =-.102013E-21
```

```
  FREE ENERGIE OF THE ION-ELECTRON SYSTEM (eV)
  ---------------------------------------------------
  free  energy   TOTEN  =      -806.77844317 eV

  energy  without entropy=     -806.77844317  energy(sigma->0) =     -806.77844317
 POSITION                                       TOTAL-FORCE (eV/Angst)
 -----------------------------------------------------------------------------------
     11.04829     -0.16783      1.26131        -0.004707      0.007061      0.012559
      9.18605     -1.17443      7.68683        -0.007430      0.000658      0.006525
     15.11282      5.95242      1.24379        -0.004624      0.004233      0.005784
      4.62020     -0.25028      1.34486         0.125685      0.151950      0.030335
      8.23600      0.41517     -1.51196         0.006406     -0.000529     -0.001568
      6.37375     -0.59143      4.91355         0.004568     -0.004094     -0.010090
     12.80185     -0.50899      4.83000         0.004901     -0.010042     -0.012719
      2.30922     -6.71168      4.93108        -0.005903     -0.008574     -0.015099
      8.43900     -4.17720      1.33018        -0.000172      0.000307      0.000824
      6.07543      1.86060      1.39621         0.229773      0.240286      0.180132
     12.50352      1.94305      1.31266         0.001410     -0.003123     -0.001840
     10.64128      0.93645      7.73818        -0.002623     -0.007131     -0.000352
     11.34662     -2.61986      4.77865        -0.002531     -0.000014     -0.000031
      8.98305      3.41794      4.84468        -0.008951     -0.004051     -0.007185
      6.78076     -1.69571     -1.56332         0.007072      0.001034     -0.000193
      4.91852     -2.70231      4.86220         0.003878      0.006639      0.005101
      5.29547      0.87852      0.79719        -0.560734     -0.655235     -0.267806
     11.70905      0.95222      0.70300        -0.004261      0.002102     -0.000514
      9.84681     -0.05438      7.12852        -0.001764      0.006002      0.000992
      7.64452     -5.16802      0.72052        -0.004529      0.001736      0.000273
      5.71299     -1.71149      5.47186         0.001674     -0.003811     -0.002916
     12.14109     -1.62904      5.38831         0.005416      0.000127      0.001135
      9.77752      4.40876      5.45434         0.011263      0.003036      0.003771
      7.57524     -0.70489     -0.95365         0.000066     -0.004553     -0.002951
      8.86800      1.16740     -0.49029        -0.003600      0.001947     -0.007572
      7.00576      0.16080      5.93522        -0.003120      0.005891     -0.001555
     13.43386      0.24325      5.85167        -0.002736      0.007918      0.000119
      2.94123     -5.95945      5.95275         0.006191      0.006019      0.001542
      7.36255      1.30758     -2.18150        -0.004010     -0.005997      0.001975
      5.50031      0.30098      4.24402        -0.001488     -0.006411      0.003439
     11.92841      0.38343      4.16047         0.000547     -0.002151      0.003317
     10.06616     -0.62317     10.58598         0.003730     -0.005204      0.004870
     10.29127      3.56729     -0.59803         0.003658     -0.002005      0.003334
      8.42903      2.56069      5.82749         0.004268     -0.001271      0.005655
      6.22674     -2.55296     -0.58051        -0.000184     -0.001936      0.004854
      4.36450     -3.55956      5.84501         0.001102     -0.006723      0.002455
      7.68290     -3.32683      2.20788        -0.011316     -0.004744     -0.000241
      5.82066     -4.33343      8.63340        -0.023622      0.065570      0.052409
     11.74743      2.79342      2.19036        -0.010323     -0.002306      0.002907
      9.88518      1.78682      8.61588        -0.010237     -0.001741      0.001215
     10.41628     -0.92007      0.23964         0.003121     -0.006989      0.000147
      8.55404     -1.92667      6.66516         0.005715     -0.002144      0.003646
     14.48081      5.20018      0.22212         0.004210     -0.004006      0.004505
      3.98819     -1.00251      0.32319         0.065319      0.092830      0.014104
      3.57910      0.13168      2.26123         0.035638      0.001346     -0.055615
     10.00720      0.21413      2.17768         0.012382     -0.006688     -0.011228
      8.14495     -0.79247      8.60319         0.011243     -0.003570     -0.009294
      5.94267     -5.90612      2.19520         0.009713     -0.004833     -0.009319
      9.52080     -4.68323      2.10624         0.010693     -0.006241      0.003974
      7.15723      1.35457      2.17227         0.103546      0.017487      0.068839
     13.58532      1.43702      2.08872         0.009264     -0.003810      0.005362
     11.72308      0.43042      8.51424         0.010393     -0.003954      0.004991
     10.26482     -2.11383      4.00259        -0.008813      0.005132     -0.004715
      7.90125      3.92397      4.06862        -0.005329      0.006634     -0.000992
      5.69896     -1.18968     -2.33937        -0.013471      0.008693     -0.002937
      3.83672     -2.19628      4.08614        -0.010851      0.004942     -0.006597
     11.92173     -1.06025      1.93085        -0.001594      0.003949     -0.003269
     10.05949     -2.06685      8.35637         0.001273      0.006185     -0.001857
      7.35588     -0.13609     -4.41112         0.000434      0.004303     -0.002089
      5.49364     -1.14269      2.01440        -0.019552      0.003364     -0.020927
     11.60139      3.57417     -2.45854         0.009563      0.002560     -0.001188
      9.73914      2.56757      3.96698         0.013399      0.005507      0.002555
      7.53686     -2.54608     -2.44101         0.009687      0.004326     -0.000181
      5.67462     -3.55268      3.98450         0.009647      0.000576     -0.002349
      7.41485     -0.97339      3.99719        -0.010755      0.004312      0.010908
     13.84294     -0.89095      3.91364        -0.011505      0.007860      0.013080
     11.47938      5.14686      3.97967        -0.005761      0.006875      0.013409
      9.27709      0.03321     -2.42833        -0.009211      0.004333      0.007979
      8.99302     -3.31995      0.34738        -0.001928      0.001734     -0.004596
      7.13077     -4.32655      6.77290         0.044189      0.077006     -0.031528
     13.05755      2.80030      0.32986        -0.002798      0.002724     -0.003185
     11.19530      1.79369      6.75537        -0.000071      0.006507     -0.005125
     11.36278      1.20278     -1.61789        -0.000704     -0.003692      0.007791
      9.50054      0.19618      4.80763        -0.002752     -0.005869      0.002233
     15.92864      0.27862      4.72408        -0.002017     -0.007281      0.002339
      4.93469      1.12033     -1.53434         0.006519     -0.001970      0.023262
      7.92150     -0.95544      1.36723         0.001725      0.013922     -0.000153
      6.05926     -1.96204      7.79275         0.002640     -0.002921     -0.002870
     12.48736     -1.87960      7.70920        -0.000068      0.003886     -0.006133
      1.49341     -1.03789      1.45079        -0.006226      0.003714     -0.002691
      8.20817     -3.37512      4.66954         0.002458      0.005509      0.008294
      5.84460      2.66268      4.73557         0.003359      0.004458     -0.005797
     12.27270      2.74513      4.65202         0.000846     -0.000507     -0.004991
      1.78007     -3.45757      4.75309         0.002871      0.006895      0.002785
     11.57744     -3.42194      1.43930         0.000067      0.001850      0.002556
      9.21387      2.61586      1.50533        -0.013500     -0.009202     -0.001343
     15.64197      2.69831      1.42178        -0.004185     -0.007332     -0.003779
      5.14935     -3.50439      1.52285        -0.001568     -0.009281     -0.000902
 -----------------------------------------------------------------------------------
    total drift:                                0.000351      0.000029      0.000062
```

## Frequencies at the wave vectors that the supercell holds, in THz

(0.250, 0.250, 0.250): 0.94 1.21 1.39 1.58 1.59 1.74 1.79 2.09 2.10 2.21 2.30 2.59 2.70 3.01 3.10 3.30 3.44 3.71 3.82 4.02 4.09 4.24 4.35 4.45 4.65 4.73 5.05 5.20 5.47 5.77 8.97 9.09 9.24 9.40 9.49 9.56 11.75 11.95 12.89 12.99 14.33 14.50 14.56 14.76 16.37 16.47 16.96 17.03 17.99 18.09 21.18 21.20 23.60 23.83 27.16 27.44 27.61 28.28 28.74 29.32 29.76 30.36 33.34 33.87 34.96 36.02

(0.500, 0.500, 0.500): 1.09 1.13 1.18 1.83 1.86 1.93 2.01 2.17 2.30 2.32 2.36 2.38 2.60 2.61 3.21 3.24 3.41 3.44 3.64 3.77 3.81 3.95 4.13 4.41 4.47 4.97 5.08 5.52 5.57 5.81 8.94 8.99 9.15 9.36 9.73 9.81 11.87 12.02 12.83 13.02 14.28 14.29 14.53 14.69 16.40 16.52 16.88 16.88 18.16 18.27 21.15 21.26 23.55 23.60 26.96 26.98 27.18 28.09 28.44 29.10 31.30 31.36 33.52 34.31 34.57 35.00
